# Local structure and the atoms' vibrations: Sr3V5F26, polymorph S1

The nominal charges in Sr3V5F26 are Sr +2, V +4 and F -1.

Local structure and the atoms' vibrations of polymorph S1: near contacts, from the learned potential's harmonic phonons
| Pair | Contacts in the primitive cell | Mean length (Å) | Static variance (Å²) | Thermal σ² at 20 K (Å²) | At 300 K | Range of lengths (Å) | Range of σ² at 300 K |
| --- | --- | --- | --- | --- | --- | --- | --- |
| V–F | 30 | 1.844 | 0.0056 | 0.0022 | 0.0027 | 1.711 to 1.976 | 0.0017 to 0.0042 |
| Sr–F from 2.38 Å | 25 | 2.540 | 0.0145 | 0.0045 | 0.0131 | 2.385 to 2.822 | 0.0066 to 0.0272 |
| Sr–F from 3.11 Å | 1 | 3.106 | 0.0000 | 0.0088 | 0.0430 | 3.106 to 3.106 | 0.0430 to 0.0430 |

The atoms' vibrations in S1, where β is the reduced partition function ratio for a nominal isotope one unit heavier than the element's mean mass
| Element | Kinetic energy at 300 K (meV) | Mean force constant (N/m) | 1000 ln β per mass unit at 300 K | At 600 K |
| --- | --- | --- | --- | --- |
| F | 47.82 | 151 | 17.49 | 4.71 |
| V | 51.67 | 589 | 9.60 | 2.62 |
| Sr | 40.36 | 113 | 0.69 | 0.18 |

Limits and warnings
The motion is harmonic, so the peaks are symmetric. These values have no error bar of their own.
The potential has no spins, so magnetic order, its heat capacity and its coupling to the lattice are left out.
In S1 43% of the rms force at 600 K isn't harmonic, so its values at that temperature and above are rough.
No separate long-range electric term is added to the phonons, so the splitting of longitudinal from transverse optical modes is missing at Γ and rough near it.

Wall time and hardware
The phonons, the pair distributions and the neutron spectra together, in the learned potential, for S1 (34 atoms in the cell): 18 s on one H100 and 20 CPU cores, both shared with up to five other calculations.
